# Powder patterns and thermal motion: Sr2HSN, polymorph S5

DFT here is VASP in r²SCAN+rVV10.

The nominal charges in Sr2HSN are Sr +2, H +1, S -2 and N -3.

Conventional cell of polymorph S5 at 300 K, from DFT's static cell and the learned potential's expansion by zero-point and thermal motion together
| Space group | a (Å) | b | c | α (°) | β | γ |
| --- | --- | --- | --- | --- | --- | --- |
| Pm | 6.044 | 4.039 | 32.180 | 90.0 | 91.4 | 90.0 |

Its highest X-ray peaks from 2θ = 3.1° to 70°, simulated for a wavelength of 1.5406 Å and lines 0.12° wide, each given by the reflection that adds the most at its top, and how far the learned potential's own cell would shift that
| h k l | d (Å) | 2θ (°) | Peak's height (highest = 100) | Shift in 2θ (°) |
| --- | --- | --- | --- | --- |
| 1 1 0 | 3.358 | 26.52 | 41 | 0.13 |
| 1 0 8 | 3.311 | 26.90 | 19 | 0.03 |
| 2 0 0 | 3.021 | 29.55 | 32 | 0.24 |
| 0 1 8 | 2.850 | 31.37 | 100 | 0.04 |
| 2 1 8 | 2.056 | 44.02 | 19 | 0.17 |
| 0 2 0 | 2.019 | 44.85 | 19 | 0.16 |

Mean square displacements in S5 at 300 K, in the learned potential (Å²)
| H | N | S | Sr |
| --- | --- | --- | --- |
| 0.0341 | 0.0106 | 0.0089 | 0.0087 |

Limits and warnings
Texture, absorption, anomalous scattering and diffuse scattering are left out.
In S5 51% of the rms force at 100 K isn't harmonic, so its values at that temperature and above are rough.
No separate long-range electric term is added to the phonons, so the splitting of longitudinal from transverse optical modes is missing at Γ and rough near it.
Ordinary hydrogen gives neutrons a large incoherent background, and the deuteride's strengths would differ.
